# Phonons of CaGaBrO2 in DFT: Ca2GaBr3O10

Calculated with VASP (r²SCAN+rVV10) and phonopy.

## The displacements

| Run | Atom | Displacement (Å) | Energy above the undisplaced cell (meV) | Restoring force over displacement (eV/Å²) | Electronic steps |
| --- | --- | --- | --- | --- | --- |
| 1 | O 1 | −0.0056 0.0105 −0.0161 | 2.06 | 8.685 | 31 |
| 2 | O 1 | 0.0200 0.0000 0.0000 | 3.95 | 16.780 | 40 |
| 3 | O 7 | −0.0056 0.0105 −0.0161 | 3.78 | 16.400 | 45 |
| 4 | O 7 | 0.0200 0.0000 0.0000 | 2.24 | 13.792 | 34 |
| 5 | Ca 25 | −0.0056 0.0105 −0.0161 | 1.64 | 7.870 | 31 |
| 6 | Ca 25 | 0.0200 0.0000 0.0000 | 1.22 | 5.363 | 50 |
| 7 | Ga 37 | −0.0056 0.0105 −0.0161 | 3.67 | 15.239 | 33 |
| 8 | Ga 37 | 0.0200 0.0000 0.0000 | 5.40 | 28.519 | 25 |
| 9 | Br 49 | −0.0056 0.0105 −0.0161 | 0.76 | 3.355 | 32 |
| 10 | Br 49 | 0.0200 0.0000 0.0000 | 1.19 | 4.891 | 32 |
| 11 | O 1 | 0.0056 −0.0105 0.0161 | 1.77 | 8.380 | 29 |
| 12 | O 1 | −0.0200 −0.0000 −0.0000 | 3.29 | 15.595 | 37 |
| 13 | O 7 | 0.0056 −0.0105 0.0161 | 3.11 | 16.109 | 28 |
| 14 | O 7 | −0.0200 −0.0000 −0.0000 | 3.27 | 13.907 | 35 |
| 15 | Ca 25 | 0.0056 −0.0105 0.0161 | 1.82 | 7.584 | 31 |
| 16 | Ca 25 | −0.0200 −0.0000 −0.0000 | 0.77 | 5.411 | 31 |
| 17 | Ga 37 | 0.0056 −0.0105 0.0161 | 2.92 | 17.135 | 16 |
| 18 | Ga 37 | −0.0200 −0.0000 −0.0000 | 5.83 | 27.057 | 28 |
| 19 | Br 49 | 0.0056 −0.0105 0.0161 | 1.01 | 3.332 | 29 |
| 20 | Br 49 | −0.0200 −0.0000 −0.0000 | 0.95 | 4.870 | 26 |

## The run that the report quotes

```
DAV:  19    -0.714071699898E+03    0.81757E-04   -0.94352E-07   488   0.684E-03    0.156E-03
DAV:  20    -0.714071698097E+03    0.18007E-05   -0.66323E-07   488   0.486E-03    0.135E-03
DAV:  21    -0.714071715978E+03   -0.17881E-04   -0.41057E-07   488   0.314E-03    0.706E-03
DAV:  22    -0.714071707781E+03    0.81967E-05   -0.34035E-07   488   0.394E-03    0.464E-03
DAV:  23    -0.714071677974E+03    0.29807E-04   -0.28478E-07   488   0.245E-03    0.537E-03
DAV:  24    -0.714071690791E+03   -0.12817E-04   -0.24672E-07   488   0.338E-03    0.456E-04
DAV:  25    -0.714071690844E+03   -0.53733E-07   -0.21360E-07   488   0.204E-03
   1 F= -.71407169E+03 E0= -.71407169E+03  d E =-.645080E-37
```

```
  FREE ENERGIE OF THE ION-ELECTRON SYSTEM (eV)
  ---------------------------------------------------
  free  energy   TOTEN  =      -714.07169084 eV

  energy  without entropy=     -714.07169084  energy(sigma->0) =     -714.07169084
 POSITION                                       TOTAL-FORCE (eV/Angst)
 -----------------------------------------------------------------------------------
     10.81011      5.73759      4.82352         0.150134      0.000000     -0.020363
      7.78242      7.65011     -3.93067         0.002395     -0.004350      0.007928
      7.78242      3.82506     -3.93067         0.002395      0.004350      0.007928
      5.79126      7.65011      4.81850        -0.010793     -0.014603      0.007101
      5.79126      3.82506      4.81850        -0.010793      0.014603      0.007101
      2.76358      5.73758     -3.93569         0.003340      0.000000      0.007617
      8.98127      3.82506      5.71988         0.005789     -0.009388      0.019005
      5.95358      5.73758     -3.03432         0.017658      0.000000      0.015060
      8.98127      7.65011      5.71988         0.005789      0.009388      0.019005
      3.96242      5.73758      5.71486         0.141294      0.000000      0.112778
      0.93474      7.65011     -3.03933         0.025377      0.003332      0.016824
      0.93474      3.82506     -3.03933         0.025377     -0.003332      0.016824
      4.08411      5.73758      3.04435         0.050455      0.000000     -0.045380
      1.05642      7.65011     -5.70984        -0.013765      0.000956     -0.016986
      1.05642      3.82505     -5.70984        -0.013765     -0.000956     -0.016986
      9.10295      7.65011      3.04937        -0.030161      0.006058     -0.020781
      9.10295      3.82506      3.04937        -0.030161     -0.006058     -0.020781
      6.07527      5.73758     -5.70482        -0.021112     -0.000000     -0.015009
      2.25527      3.82505      3.94071         0.037793      0.000366     -0.007723
     -0.77242      5.73758     -4.81349         0.000020     -0.000000     -0.008490
      2.25527      7.65011      3.94071         0.037793     -0.000366     -0.007723
      7.27411      5.73758      3.94573        -0.017824     -0.000000     -0.007173
      4.24643      7.65011     -4.80847        -0.008211      0.002499     -0.005719
      4.24643      3.82505     -4.80847        -0.008211     -0.002499     -0.005719
      9.53428      5.73758      6.83291         0.012599      0.000000     -0.023597
      6.50660      7.65011     -1.92129        -0.001150      0.002923     -0.007047
      6.50660      3.82506     -1.92129        -0.001150     -0.002923     -0.007047
      1.48775      1.91253     -1.92631         0.000055      0.018309      0.010343
      1.48775      9.56264     -1.92631         0.000055     -0.018309      0.010343
      1.48775      5.73758     -1.92631        -0.003553     -0.000000     -0.000859
      3.53109      3.82506      1.93133        -0.008929     -0.019771     -0.006791
      0.50341      5.73758     -6.82287         0.002702      0.000000      0.004738
      3.53109      7.65011      1.93133        -0.008929      0.019771     -0.006791
      8.54994      5.73758      1.93634         0.012050      0.000000      0.007885
      8.54994      1.91253      1.93634         0.004933      0.001625      0.003660
      8.54994      9.56264      1.93634         0.004933     -0.001625      0.003660
      2.65468      5.73758      4.39202        -0.552108     -0.000000     -0.013487
     -0.39301      7.65011     -4.36219         0.011133      0.009359      0.017416
     -0.39301      3.82505     -4.36219         0.011133     -0.009359      0.017416
      7.65352      7.65011      4.39702         0.038195      0.001424      0.020757
      7.65352      3.82506      4.39702         0.038195     -0.001424      0.020757
      4.62584      5.73758     -4.35717         0.021010      0.000000      0.020822
     10.43070      3.82506      4.37223         0.015451      0.068059     -0.013336
      7.40301      5.73758     -4.38196        -0.016958     -0.000000     -0.019191
     10.43070      7.65011      4.37223         0.015451     -0.068059     -0.013336
      5.41185      5.73758      4.36721         0.098298      0.000000     -0.018301
      2.38417      7.65011     -4.38698        -0.018840     -0.009037     -0.023172
      2.38417      3.82506     -4.38698        -0.018840      0.009037     -0.023172
      8.66292      9.56264     -1.11883        -0.006298     -0.001243      0.000974
      8.66292      5.73759     -1.11883        -0.009883     -0.000000     -0.001531
      8.66292      1.91253     -1.11883        -0.006298      0.001243      0.000974
      6.67176      5.73759      7.63035        -0.015021     -0.000000     -0.003915
      3.64407      7.65011     -1.12385        -0.010639      0.000979     -0.001710
      3.64407      3.82506     -1.12385        -0.010639     -0.000979     -0.001710
      1.37477      5.73758      1.12887         0.014936      0.000000     -0.002182
      1.37477      1.91253      1.12887         0.011983     -0.000132      0.000108
      1.37477      9.56264      1.12887         0.011983      0.000132      0.000108
      6.39362      7.65011      1.13389         0.007053     -0.001139      0.003111
      6.39362      3.82505      1.13389         0.007053      0.001139      0.003111
      3.36593      5.73758     -7.62031         0.009222      0.000000      0.002654
 -----------------------------------------------------------------------------------
    total drift:                               -0.018686      0.000016      0.003101
```

## Frequencies at the wave vectors that the supercell holds, in THz

(0.000, 0.500, 0.500): 1.77 2.25 2.35 2.67 2.87 3.21 3.39 4.03 4.36 4.43 5.05 5.79 6.26 6.47 6.71 6.93 7.52 7.76 8.20 10.68 11.51 12.45 12.96 13.86 14.02 18.04 18.20 18.36 18.76 19.01

(−0.333, 0.167, 0.500): 2.08 2.29 2.51 3.01 3.10 3.30 3.63 3.97 4.28 5.18 5.35 5.52 6.09 6.94 7.20 7.59 8.03 8.68 9.30 10.19 11.11 12.23 13.04 13.78 15.16 15.90 16.71 18.72 19.47 19.57

(−0.333, −0.333, 0.000): 2.53 2.62 2.82 2.95 3.42 3.93 3.96 4.21 4.24 4.66 5.77 5.80 6.11 6.50 7.77 7.80 7.89 8.25 9.04 10.13 10.27 11.43 12.66 13.39 14.16 16.37 17.86 18.54 19.19 19.78

Further known sources of error: the phonons' missing dipole–dipole term; the mesh of k-points or wave vectors.
